# Powder patterns and thermal motion: K8MnZn2Co2Cu2PtF24, polymorph S366

DFT here is VASP in r²SCAN+rVV10.

The nominal charges in K8MnZn2Co2Cu2PtF24 are K +1, Mn +2, Zn +2, Co +2, Cu +2, Pt +2 and F -1.

Conventional cell of polymorph S366 at 300 K, from DFT's static cell and the learned potential's expansion by zero-point and thermal motion together
| Space group | a (Å) | b | c | α (°) | β | γ |
| --- | --- | --- | --- | --- | --- | --- |
| C2 | 19.450 | 5.776 | 10.063 | 90.0 | 101.2 | 90.0 |

Its highest X-ray peaks from 2θ = 3.1° to 70°, simulated for a wavelength of 1.5406 Å and lines 0.12° wide, each given by the reflection that adds the most at its top, and how far the learned potential's own cell would shift that
| h k l | d (Å) | 2θ (°) | Peak's height (highest = 100) | Shift in 2θ (°) |
| --- | --- | --- | --- | --- |
| 3 1 −1 | 4.125 | 21.52 | 44 | −0.08 |
| 2 0 2 | 4.073 | 21.81 | 25 | 0.00 |
| 6 0 −2 | 2.946 | 30.31 | 31 | −0.09 |
| 5 1 1 | 2.896 | 30.85 | 100 | −0.09 |
| 6 2 −2 | 2.063 | 43.86 | 43 | −0.16 |
| 4 0 4 | 2.036 | 44.46 | 29 | 0.00 |

Mean square displacements in S366 at 300 K, in the learned potential (Å²)
| F | K | Mn | Co | Cu | Zn | Pt |
| --- | --- | --- | --- | --- | --- | --- |
| 0.0178 | 0.0175 | 0.0065 | 0.0061 | 0.0076 | 0.0067 | 0.0076 |

Limits and warnings
Texture, absorption, anomalous scattering and diffuse scattering are left out.
The neutron pattern is the nuclei's alone, with no magnetic lines.
In S366 50% of the rms force at 600 K isn't harmonic, so its values at that temperature and above are rough.
For K in S366 47% of the rms force isn't harmonic at 300 K, so that element's motion is rough from there.
No separate long-range electric term is added to the phonons, so the splitting of longitudinal from transverse optical modes is missing at Γ and rough near it.
Fluorescence from Co and Mn would raise the background at this wavelength (copper Kα₁).
